# Local structure and the atoms' vibrations: Fr5Hg, polymorph S25

Fr5Hg is treated as an alloy, with no charges.

Local structure and the atoms' vibrations of polymorph S25: near contacts, from PET-MAD's harmonic phonons
| Pair | Contacts in the primitive cell | Mean length (Å) | Static variance (Å²) | Thermal σ² at 20 K (Å²) | At 300 K | Range of lengths (Å) | Range of σ² at 300 K |
| --- | --- | --- | --- | --- | --- | --- | --- |
| Hg–Hg | 11 | 3.031 | 0.0004 | 0.0032 | 0.0239 | 2.991 to 3.056 | 0.0191 to 0.0259 |
| Fr–Hg | 48 | 3.878 | 0.0029 | 0.0045 | 0.0424 | 3.711 to 3.975 | 0.0315 to 0.0647 |

The atoms' vibrations in S25, where β is the reduced partition function ratio for a nominal isotope one unit heavier than the element's mean mass
| Element | Kinetic energy at 300 K (meV) | Mean force constant (N/m) | 1000 ln β per mass unit at 300 K | At 600 K |
| --- | --- | --- | --- | --- |
| Hg | 38.94 | 25 | 0.03 | 0.01 |
| Fr | 38.91 | 23 | 0.02 | 0.01 |

Limits and warnings
The motion is harmonic, so the peaks are symmetric. These values have no error bar of their own. In a shaken cell the potential's harmonic forces are 0.76 times r²SCAN+rVV10's, and σ² goes as the inverse square root of that ratio when cold and as its inverse when hot.
For these phonons DFT's structure of S25 was relaxed afresh in PET-MAD, which changed it by 12.3% in volume and up to 0.72 Å in an atom's place. The phonons are those of the result, which can differ from the search's structure too.
In PET-MAD S25 doesn't keep DFT's structure (P1). Relaxed and then shaken, it falls by a further 0.2 meV per atom to a distorted one (P1), and its phonons are those of that structure.
No neutron scattering length is tabulated for Fr in pymatgen, so no G(r) is given for neutrons.

Potential
The potential here is PET-MAD (pet-mad-s v1.6.0), an open one that learned r²SCAN and covers these elements. It has no spin–orbit coupling, and no bar covers that. Fr is given a mass of 223.02, and the heat and damage of radioactive decay are left out.
